# Powder patterns and thermal motion: KAsPo3, polymorph S6

DFT here is VASP in r²SCAN+rVV10.

The nominal charges in KAsPo3 are K +1, As +5 and Po -2.

Conventional cell of polymorph S6 at 300 K, from DFT's static cell and PET-MAD's expansion by zero-point and thermal motion together
| Space group | a (Å) | b | c | α (°) | β | γ |
| --- | --- | --- | --- | --- | --- | --- |
| P1 | 6.800 | 12.063 | 28.632 | 87.6 | 89.2 | 79.2 |

Its highest X-ray peaks from 2θ = 3.1° to 70°, simulated for a wavelength of 1.5406 Å and lines 0.12° wide, each given by the reflection that adds the most at its top
| h k l | d (Å) | 2θ (°) | Peak's height (highest = 100) |
| --- | --- | --- | --- |
| 1 2 −2 | 4.591 | 19.32 | 100 |
| 0 3 6 | 3.102 | 28.75 | 32 |
| 1 −2 6 | 3.058 | 29.18 | 69 |
| 2 0 4 | 3.033 | 29.43 | 58 |
| −1 1 8 | 3.000 | 29.76 | 31 |
| 1 4 0 | 2.916 | 30.63 | 32 |

Mean square displacements in S6 at 300 K, in PET-MAD (Å²)
| K | As | Po |
| --- | --- | --- |
| 0.0493 | 0.0256 | 0.0278 |

Limits and warnings
Texture, absorption, anomalous scattering and diffuse scattering are left out.
The peaks' angles have no error bar, since PET-MAD's relaxed structure is too far from DFT's for their lines to be compared.
For these phonons DFT's structure of S6 was relaxed afresh in PET-MAD, which changed it by 4.6% in volume and up to 0.38 Å in an atom's place. Only the thermal motion and expansion come from the result, which can differ from the search's structure too.
With the force constants interpolated between the supercell's own wave vectors, S6 has imaginary modes down to 0.13i THz, which are left out of any sum that meets them. At q = (1/8, −1/8, −3/8) in the conventional cell's reciprocal axes, interpolation gives 0.13i THz, and a supercell that holds that wave vector gives 0.25 THz. So that mode is an artefact of the interpolation.
In S6 55% of the rms force at 600 K isn't harmonic, so its values at that temperature and above are rough.
For Po in S6 41% of the rms force isn't harmonic at 300 K, so that element's motion is rough from there.
No separate long-range electric term is added to the phonons, so the splitting of longitudinal from transverse optical modes is missing at Γ and rough near it.
No neutron scattering length is tabulated for Po in pymatgen, so there is no neutron pattern.

Potential
The potential here is PET-MAD (pet-mad-s v1.6.0), an open one that learned r²SCAN and covers these elements. It has no spin–orbit coupling, and no bar covers that. Po is given a mass of 208.98, and the heat and damage of radioactive decay are left out.
